# HSE06 in a strained film for S1: CeV3SbF20

Its self-consistent runs, the preliminary ones and those for corrections included. Energies and band edges depend on the cutoff and k-points, and different programs and functionals share no zero. A gap that is reported also takes in k-points off these meshes
| Program | Functional | Cutoff (eV) | Cell | Å³/atom | k-points | Energy (eV) | Band edges on its mesh (eV) | Pressure (GPa) | Largest force (eV/Å) |
| --- | --- | --- | --- | --- | --- | --- | --- | --- | --- |
| Our DFT code | r2scan+rvv10 (spin) | 500 | Ce1V3Sb1F20 | 13.766 | 62 | −38042.47246 |  | 0.009 | 0.0024 |
| Our DFT code | r2scan+rvv10 (spin) | 500 | Ce1V3Sb1F20 | 13.904 | 62 | −38042.46480 |  | −0.373 | 0.0011 |
| Our DFT code | r2scan+rvv10 (spin) | 500 | Ce1V3Sb1F20 | 13.904 | 62 | −38042.46803 |  | −0.293 | 0.0012 |
| Our DFT code | r2scan+rvv10 (spin) | 500 | Ce1V3Sb1F20 | 13.904 | 62 | −38042.43410 |  | −0.118 | 0.0016 |
| Our DFT code | r2scan+rvv10 (spin) | 500 | Ce1V3Sb1F20 | 13.766 | 62 | −38042.46869 |  | 0.047 | 0.0015 |
| Our DFT code | r2scan+rvv10 (spin) | 500 | Ce1V3Sb1F20 | 13.766 | 62 | −38042.45113 |  | −0.040 | 0.0016 |
| Our DFT code | r2scan+rvv10 (spin) | 500 | Ce1V3Sb1F20 | 13.766 | 62 | −38042.46421 |  | 0.033 | 0.0013 |
| Our DFT code | r2scan+rvv10 (spin) | 500 | Ce1V3Sb1F20 | 13.716 | 62 | −38042.46884 |  | 0.237 | 0.0020 |
| Our DFT code | r2scan+rvv10 (spin) | 500 | Ce1V3Sb1F20 | 13.816 | 62 | −38042.45992 |  | −0.206 | 0.0017 |
| Our DFT code | r2scan+rvv10 (spin) | 500 | Ce1V3Sb1F20 | 13.709 | 62 | −38042.42173 |  | 0.271 | 0.0011 |
| Our DFT code | r2scan+rvv10 (spin) | 500 | Ce1V3Sb1F20 | 13.823 | 62 | −38042.46865 |  | −0.212 | 0.0016 |
| Our DFT code | hse06 (spin) | 500 | Ce1V3Sb1F20 | 13.766 | 14 | −37982.73719 | 3.5464 4.8902 |  |  |
| Our DFT code | r2scan+rvv10 (spin) | 500 | Ce1V3Sb1F20 | 13.709 | 62 | −38042.42174 |  |  |  |
| Our DFT code | r2scan+rvv10 (spin) | 500 | Ce1V3Sb1F20 | 13.766 | 62 | −38042.47246 |  |  |  |
| Our DFT code | r2scan+rvv10 (spin) | 500 | Ce1V3Sb1F20 | 13.823 | 62 | −38042.46865 |  |  |  |
| Our DFT code | hse06 (spin) | 500 | Ce1V3Sb1F20 | 13.709 | 14 | −37982.70009 | 3.6542 4.9095 |  |  |
| Our DFT code | hse06 (spin) | 500 | Ce1V3Sb1F20 | 13.766 | 14 | −37982.73836 | 3.5701 4.8740 |  |  |
| Our DFT code | hse06 (spin) | 500 | Ce1V3Sb1F20 | 13.823 | 14 | −37982.76904 | 3.4802 4.8486 |  |  |
